# Carrier masses: Se4Si3Cl4, polymorph S6

The nominal charges in Se4Si3Cl4 are Se +4, Si -4 and Cl -1.

Band edges (VASP, r²SCAN without spin–orbit coupling; interpolated by BoltzTraP2)
| State | Share that it stands for at 300 K | k-points | Valence top (eV) | Conduction bottom (eV) | Gap (eV) | Fit's miss at held-out points (meV) |
| --- | --- | --- | --- | --- | --- | --- |
| S6 | 1.00 | 510 | 1.301 | 4.265 | 2.964 | 3.0 |

Effective masses at 300 K and a net doping of 10¹⁷ per cm³, in mₑ (BoltzTraP2; the conductivity mass is the harmonic mean of three perpendicular axes; k and [u v w], a lattice direction within 8°, refer to the cell that was run, which may be oblique and unlike the conventional one, and directions in round brackets are Cartesian in its frame; ± is the largest change with a tenth of the k-points left out)
| State | Carriers | Edge's character in the run that relaxed the cell | Edge at k | Valleys there, with spin | Band's width (eV) | Conductivity mass | Lightest | Heaviest | Density-of-states mass |
| --- | --- | --- | --- | --- | --- | --- | --- | --- | --- |
| S6 | holes | Se p 97% | (0.333, 0.438, −0.167) | 4 | 0.35 | 1.75 ± 0.02 | 1.0 along [1 0 0] | over 30 along (0.00, 0.00, 1.00) | 6.0 |
| S6 | electrons | Se p 39%, Si s 27%, Si p 16%, Se d 12% | (0.45, 0, 0.083) | 4 | 0.56 | 0.794 ± 0.030 | 0.45 along [1 0 0] | 27 along [−1 0 2] | 2.2 |

The undoped crystal, with the gap for atoms at rest widened by 1.65 eV, as the dielectric-dependent hybrid of r²SCAN widens it
| State | T (K) | Gap (eV) | N_c (per cm³) | N_v (per cm³) | Carriers of each kind (per cm³) |
| --- | --- | --- | --- | --- | --- |
| S6 | 300 | 4.62 | 8.1×10¹⁹ | 3.7×10²⁰ | 2.9×10⁻¹⁹ |
| S6 | 600 | 4.62 | 2.6×10²⁰ | 8.6×10²⁰ | 19 |
| S6 | 900 | 4.62 | 4.9×10²⁰ | 1.4×10²¹ | 9.8×10⁷ |

The doped crystal at 300 K with one time between collisions (none for a conductivity mass over 3, and no Hall factor across an axis with such a mass)
| State | Carriers | Hall factor at 10¹⁷, for a field along the lightest, middle and heaviest axes |
| --- | --- | --- |
| S6 | holes | none, none, 0.92 |
| S6 | electrons | none, none, 1.06 |

No mobility from the Boltzmann equation
For holes and electrons: It would need the static permittivity and the elastic constants of this cell from DFT.

Wall time and hardware
VASP, r²SCAN, the density and the bands at 510 k-points, with their fit; 22 atoms; 2673 s on 16 CPUs (AMD EPYC)
BoltzTraP2, four fits of the bands with their transport sums; 22 atoms; 40 s on 4 CPUs (Intel Xeon)
BoltzTraP2, one fit with the sums for the Hall factor; 22 atoms; 15 s on 16 CPUs (AMD EPYC)
